# Inelastic neutron scattering: CaTi2V4O15, polymorph F1

The nominal charges in CaTi2V4O15 are Ca +2, Ti +4, V +5 and O -2.

Inelastic neutron scattering of polymorph F1: peaks of a powder's coherent one-phonon spectrum at 20 K, from the learned potential's phonons, averaged over Q from 2 to 10 1/Å
Polymorph F1's values are those of ordering F1-1 (C2/m, 44 atoms) alone. It stands for 98% of the weight at 300 K, which is its own and that of any other orderings that weren't calculated and are assigned to it. It is periodic, so disorder among the sites isn't included.
A peak is a bin, 1.30 meV wide, that stands over three combined standard errors above the dip between it and any higher one. The search starts after the first bin that lies wholly above 0.1 THz, and at most the ten highest are listed.
| Energy (meV) | THz | S (fm² per meV and atom) | Standard error of S over ten batches of directions |
| --- | --- | --- | --- |
| 15.0 | 3.62 | 0.1039 | ±0.0025 |
| 22.8 | 5.50 | 0.0560 | ±0.0010 |
| 28.0 | 6.76 | 0.0645 | ±0.0015 |
| 38.4 | 9.28 | 0.0440 | ±0.0008 |
| 46.2 | 11.16 | 0.0375 | ±0.0008 |
| 60.5 | 14.62 | 0.0132 | ±0.0004 |
| 64.4 | 15.57 | 0.0201 | ±0.0005 |
| 68.3 | 16.51 | 0.0216 | ±0.0005 |
| 95.6 | 23.11 | 0.0092 | ±0.0004 |
| 121.6 | 29.40 | 0.0089 | ±0.0003 |

Limits and warnings
The bars cover the sampling alone. Incoherent scattering, absorption, scattering by several phonons and the modes' widths are left out, as is which Q and E an instrument can reach.
With the force constants interpolated between the supercell's own wave vectors, F1 has imaginary modes down to 0.37i THz, which are left out of any sum that meets them. At q = (1/5, 0, 1/5) in the conventional cell's reciprocal axes, interpolation gives 0.37i THz, and a supercell that holds that wave vector gives 0.53 THz. So that mode is an artefact of the interpolation. False softness tends to overstate the atoms' thermal motion, and makes other values that hang on the lowest modes less sure.
For Ca in F1 41% of the rms force isn't harmonic at 600 K, so that element's motion is rough from there.
No separate long-range electric term is added to the phonons, so the splitting of longitudinal from transverse optical modes is missing at Γ and rough near it.

Wall time and hardware
The phonons, the pair distributions and the neutron spectra together, in the learned potential, for F1 (44 atoms in the cell): 67 s on one H100 and 20 CPU cores, both shared with up to five other calculations.
